# A pull to the peak of the stress for F1-1: MgGa2Ge20

Its self-consistent runs, the preliminary ones and those for corrections included. Energies and band edges depend on the cutoff and k-points, and different programs and functionals share no zero
| Program | Functional | Cutoff (eV) | Cell | Å³/atom | k-points | Energy (eV) | Pressure (GPa) | Largest force (eV/Å) |
| --- | --- | --- | --- | --- | --- | --- | --- | --- |
| Our DFT code | r2scan+rvv10 | 500 | Mg1Ga2Ge20 | 22.161 | 14 | −95538.21814 | 0.000 | 0.0037 |
| Our DFT code | r2scan+rvv10 | 500 | Mg1Ga2Ge20 | 22.161 | 24 | −95538.23063 | 0.015 | 0.0088 |
| Our DFT code | r2scan+rvv10 | 500 | Mg1Ga2Ge20 | 22.257 | 43 | −95538.20833 | −0.305 | 0.0006 |
| Our DFT code | r2scan+rvv10 | 500 | Mg1Ga2Ge20 | 22.480 | 43 | −95538.18756 | −0.987 | 0.0022 |
| Our DFT code | r2scan+rvv10 | 500 | Mg1Ga2Ge20 | 22.480 | 43 | −95538.19170 | −0.970 | 0.0004 |
| Our DFT code | r2scan+rvv10 | 500 | Mg1Ga2Ge20 | 22.256 | 43 | −95538.18850 | −0.307 | 0.0008 |
| Our DFT code | r2scan+rvv10 | 500 | Mg1Ga2Ge20 | 22.288 | 43 | −95538.20890 | −0.400 | 0.0004 |
| Our DFT code | r2scan+rvv10 | 500 | Mg1Ga2Ge20 | 22.660 | 43 | −95537.93661 | −1.483 | 0.0014 |
| Our DFT code | r2scan+rvv10 | 500 | Mg1Ga2Ge20 | 22.667 | 43 | −95537.93674 | −1.501 | 0.0005 |
| Our DFT code | r2scan+rvv10 | 500 | Mg1Ga2Ge20 | 23.149 | 43 | −95537.15667 | −2.686 | 0.0059 |
| Our DFT code | r2scan+rvv10 | 500 | Mg1Ga2Ge20 | 23.118 | 43 | −95537.15704 | −2.613 | 0.0077 |
| Our DFT code | r2scan+rvv10 | 500 | Mg1Ga2Ge20 | 23.542 | 43 | −95536.04062 | −3.498 | 0.0034 |
| Our DFT code | r2scan+rvv10 | 500 | Mg1Ga2Ge20 | 23.939 | 43 | −95534.68436 | −4.218 | 0.0031 |
| Our DFT code | r2scan+rvv10 | 500 | Mg1Ga2Ge20 | 23.843 | 43 | −95534.68650 | −4.041 | 0.0015 |
| Our DFT code | r2scan+rvv10 | 500 | Mg1Ga2Ge20 | 24.111 | 43 | −95533.24958 | −4.493 | 0.0020 |
| Our DFT code | r2scan+rvv10 | 500 | Mg1Ga2Ge20 | 23.934 | 43 | −95533.25586 | −4.222 | 0.0024 |
| Our DFT code | r2scan+rvv10 | 500 | Mg1Ga2Ge20 | 23.986 | 43 | −95531.82317 | −4.490 | 0.0064 |
| Our DFT code | r2scan+rvv10 | 500 | Mg1Ga2Ge20 | 23.852 | 43 | −95531.82613 | −4.314 | 0.0064 |
| Our DFT code | r2scan+rvv10 | 500 | Mg1Ga2Ge20 | 23.728 | 43 | −95530.47370 | −4.454 | 0.0034 |
| Our DFT code | r2scan+rvv10 | 500 | Mg1Ga2Ge20 | 23.410 | 43 | −95530.48999 | −4.088 | 0.0036 |
| Our DFT code | r2scan+rvv10 | 500 | Mg1Ga2Ge20 | 23.237 | 43 | −95530.49373 | −3.883 | 0.0049 |
| Our DFT code | r2scan+rvv10 | 500 | Mg1Ga2Ge20 | 23.550 | 43 | −95531.12753 | −4.046 | 0.0030 |
| Our DFT code | r2scan+rvv10 | 500 | Mg1Ga2Ge20 | 23.626 | 43 | −95531.12879 | −4.148 | 0.0046 |
